# A molecule's splitting by DFT for F1-1: Zn4Cu5Si2

Its self-consistent runs, the preliminary ones and those for corrections included. Energies and band edges depend on the cutoff and k-points, and different programs and functionals share no zero. A gap that is reported also takes in k-points off these meshes
| Program | Functional | Cutoff (eV) | Cell | Å³/atom | k-points | Energy (eV) | Band edges on its mesh (eV) | Pressure (GPa) | Largest force (eV/Å) |
| --- | --- | --- | --- | --- | --- | --- | --- | --- | --- |
| Our DFT code | r2scan | 500 | Cu10Zn8Si4 | 12.663 | 14 | −95474.89942 |  | 1.397 | 0.0450 |
| Our DFT code | r2scan | 500 | Cu10Zn8Si4 | 12.816 | 48 | −95475.01306 |  | −0.002 | 0.0017 |
| Our DFT code | r2scan | 500 | Cu10Zn8Si4 | 12.816 | 92 | −95475.00780 |  | 0.005 | 0.0175 |
| Our DFT code | r2scan | 500 | Zn16Si8Cu20 | 30.749 | 12 | −190941.73167 |  | −1.554 | 0.0063 |
| Our DFT code | r2scan (spin) | 500 | O2 | 975.000 | 1 | −1131.96611 | −7.3214 −3.9109 | −0.000 | 0.0026 |
| Our DFT code | r2scan (spin) | 500 | O2 | 975.000 | 1 | −1131.96611 | −7.3214 −3.9109 | −0.000 | 0.0023 |
| Our DFT code | r2scan (spin) | 500 | Zn16Si8Cu20O2 | 29.412 | 8 | −192075.74605 |  | −1.582 | 0.2669 |
| Our DFT code | r2scan | 500 | Zn16Si8Cu20 | 30.749 | 6 | −190941.73519 |  | −1.533 | 0.0847 |
| Our DFT code | r2scan (spin) | 500 | Zn16Si8Cu20O2 | 29.412 | 8 | −192075.54349 |  | −1.302 | 0.5264 |
| Our DFT code | r2scan (spin) | 500 | Zn16Si8Cu20O2 | 29.412 | 8 | −192075.35161 |  | −1.496 | 0.4332 |
| Our DFT code | r2scan (spin) | 500 | Zn16Si8Cu20O2 | 29.412 | 8 | −192075.77765 |  | −1.531 | 0.2721 |
| Our DFT code | r2scan (spin) | 500 | Zn16Si8Cu20O2 | 29.412 | 8 | −192075.77930 |  | −1.522 | 0.2791 |
| Our DFT code | r2scan (spin) | 500 | Zn16Si8Cu20O2 | 29.412 | 8 | −192075.79139 |  | −1.567 | 0.2862 |
| Our DFT code | r2scan (spin) | 500 | Zn16Si8Cu20O2 | 29.412 | 8 | −192073.71717 |  | −1.547 | 0.2676 |
| Our DFT code | r2scan (spin) | 500 | Zn16Si8Cu20O2 | 29.412 | 8 | −192073.70937 |  | −1.634 | 0.7982 |
| Our DFT code | r2scan (spin) | 500 | Zn16Si8Cu20O2 | 29.412 | 8 | −192073.67748 |  | −1.705 | 0.8988 |
| Our DFT code | r2scan (spin) | 500 | Zn16Si8Cu20O2 | 29.412 | 8 | −192073.60585 |  | −1.762 | 0.9063 |
| Our DFT code | r2scan (spin) | 500 | Zn16Si8Cu20O2 | 29.412 | 8 | −192073.54919 |  | −1.855 | 0.6142 |
| Our DFT code | r2scan (spin) | 500 | Zn16Si8Cu20O2 | 29.412 | 8 | −192073.76440 |  | −1.975 | 0.8842 |
| Our DFT code | r2scan (spin) | 500 | Zn16Si8Cu20O2 | 29.412 | 8 | −192074.02671 |  | −1.893 | 0.7852 |
| Our DFT code | r2scan (spin) | 500 | Zn16Si8Cu20O2 | 29.412 | 8 | −192074.19385 |  | −1.771 | 0.6819 |
| Our DFT code | r2scan (spin) | 500 | Zn16Si8Cu20O2 | 29.412 | 8 | −192074.30983 |  | −1.874 | 1.2759 |
| Our DFT code | r2scan (spin) | 500 | Zn16Si8Cu20O2 | 29.412 | 8 | −192075.36311 |  | −1.859 | 0.9204 |
| Our DFT code | r2scan (spin) | 500 | Zn16Si8Cu20O2 | 29.412 | 8 | −192075.61324 |  | −1.684 | 0.5959 |
| Our DFT code | r2scan (spin) | 500 | Zn16Si8Cu20O2 | 29.412 | 8 | −192075.75439 |  | −1.612 | 0.3097 |
| Our DFT code | r2scan (spin) | 500 | Zn16Si8Cu20O2 | 29.412 | 8 | −192075.83061 |  | −1.500 | 0.5638 |
| Our DFT code | r2scan (spin) | 500 | Zn16Si8Cu20O2 | 29.412 | 8 | −192077.01407 |  | −1.406 | 2.6833 |
| Our DFT code | r2scan (spin) | 500 | Zn16Si8Cu20O2 | 29.412 | 8 | −192073.55823 |  | −1.856 | 2.5326 |
| Our DFT code | r2scan (spin) | 500 | Zn16Si8Cu20O2 | 29.412 | 8 | −192073.64900 |  | −1.697 | 0.5596 |
| Our DFT code | r2scan (spin) | 500 | Zn16Si8Cu20O2 | 29.412 | 8 | −192073.67416 |  | −1.535 | 0.1461 |
| Our DFT code | r2scan (spin) | 500 | Zn16Si8Cu20O2 | 29.412 | 8 | −192073.67628 |  | −1.518 | 0.1367 |
| Our DFT code | r2scan (spin) | 500 | Zn16Si8Cu20O2 | 29.412 | 8 | −192073.67687 |  | −1.518 | 0.1314 |
| Our DFT code | r2scan (spin) | 500 | Zn16Si8Cu20O2 | 29.412 | 8 | −192073.67751 |  | −1.507 | 0.1454 |
| Our DFT code | r2scan (spin) | 500 | Zn16Si8Cu20O2 | 29.412 | 8 | −192073.67777 |  | −1.530 | 0.2478 |
| Our DFT code | r2scan (spin) | 500 | Zn16Si8Cu20O2 | 29.412 | 8 | −192073.67852 |  | −1.517 | 0.1033 |
| Our DFT code | r2scan (spin) | 500 | Zn16Si8Cu20O2 | 29.412 | 8 | −192073.68659 |  | −1.574 | 0.2182 |
| Our DFT code | r2scan (spin) | 500 | Zn16Si8Cu20O2 | 29.412 | 8 | −192073.71715 |  | −1.547 | 0.2678 |
| Our DFT code | r2scan (spin) | 500 | Zn16Si8Cu20O2 | 29.412 | 8 | −192073.70959 |  | −1.633 | 0.7941 |
| Our DFT code | r2scan (spin) | 500 | Zn16Si8Cu20O2 | 29.412 | 8 | −192073.67845 |  | −1.704 | 0.8952 |
| Our DFT code | r2scan (spin) | 500 | Zn16Si8Cu20O2 | 29.412 | 8 | −192073.60790 |  | −1.761 | 0.9076 |
| Our DFT code | r2scan (spin) | 500 | Zn16Si8Cu20O2 | 29.412 | 8 | −192073.54926 |  | −1.850 | 0.6146 |
| Our DFT code | r2scan (spin) | 500 | Zn16Si8Cu20O2 | 29.412 | 8 | −192073.75190 |  | −1.974 | 0.8841 |
| Our DFT code | r2scan (spin) | 500 | Zn16Si8Cu20O2 | 29.412 | 8 | −192074.01601 |  | −1.899 | 0.7974 |
| Our DFT code | r2scan (spin) | 500 | Zn16Si8Cu20O2 | 29.412 | 8 | −192074.19003 |  | −1.774 | 0.6965 |
| Our DFT code | r2scan (spin) | 500 | Zn16Si8Cu20O2 | 29.412 | 8 | −192074.27673 |  | −1.864 | 1.1368 |
| Our DFT code | r2scan (spin) | 500 | Zn16Si8Cu20O2 | 29.412 | 8 | −192075.32235 |  | −1.886 | 1.2691 |
| Our DFT code | r2scan (spin) | 500 | Zn16Si8Cu20O2 | 29.412 | 8 | −192075.59590 |  | −1.694 | 0.6414 |
| Our DFT code | r2scan (spin) | 500 | Zn16Si8Cu20O2 | 29.412 | 8 | −192075.74233 |  | −1.617 | 0.3183 |
| Our DFT code | r2scan (spin) | 500 | Zn16Si8Cu20O2 | 29.412 | 8 | −192075.82223 |  | −1.518 | 0.4315 |
| Our DFT code | r2scan (spin) | 500 | Zn16Si8Cu20O2 | 29.412 | 8 | −192077.19115 |  | −1.417 | 2.6776 |
| Our DFT code | r2scan (spin) | 500 | Zn16Si8Cu20O2 | 29.412 | 8 | −192073.55483 |  | −1.856 | 2.6084 |
| Our DFT code | r2scan (spin) | 500 | Zn16Si8Cu20O2 | 29.412 | 8 | −192073.64976 |  | −1.694 | 0.5438 |
| Our DFT code | r2scan (spin) | 500 | Zn16Si8Cu20O2 | 29.412 | 8 | −192073.67400 |  | −1.538 | 0.1473 |
| Our DFT code | r2scan (spin) | 500 | Zn16Si8Cu20O2 | 29.412 | 8 | −192073.67619 |  | −1.517 | 0.1388 |
| Our DFT code | r2scan (spin) | 500 | Zn16Si8Cu20O2 | 29.412 | 8 | −192073.67677 |  | −1.517 | 0.1309 |
| Our DFT code | r2scan (spin) | 500 | Zn16Si8Cu20O2 | 29.412 | 8 | −192073.67752 |  | −1.509 | 0.1214 |
| Our DFT code | r2scan (spin) | 500 | Zn16Si8Cu20O2 | 29.412 | 8 | −192073.67758 |  | −1.533 | 0.2829 |
| Our DFT code | r2scan (spin) | 500 | Zn16Si8Cu20O2 | 29.412 | 8 | −192073.67847 |  | −1.517 | 0.1034 |
| Our DFT code | r2scan (spin) | 500 | Zn16Si8Cu20O2 | 29.412 | 8 | −192073.68667 |  | −1.575 | 0.2140 |
| Our DFT code | r2scan (spin) | 500 | Zn16Si8Cu20O2 | 29.412 | 8 | −192073.72070 |  | −1.552 | 0.3037 |
| Our DFT code | r2scan (spin) | 500 | Zn16Si8Cu20O2 | 29.412 | 8 | −192073.73785 |  | −1.549 | 0.2188 |
| Our DFT code | r2scan (spin) | 500 | Zn16Si8Cu20O2 | 29.412 | 8 | −192073.76189 |  | −1.535 | 0.0985 |
| Our DFT code | r2scan (spin) | 500 | Zn16Si8Cu20O2 | 29.412 | 8 | −192073.79670 |  | −1.494 | 0.8120 |
| Our DFT code | r2scan (spin) | 500 | Zn16Si8Cu20O2 | 29.412 | 8 | −192073.82990 |  | −1.394 | 2.1220 |
| Our DFT code | r2scan (spin) | 500 | Zn16Si8Cu20O2 | 29.412 | 8 | −192073.84377 |  | −1.342 | 2.6902 |
| Our DFT code | r2scan (spin) | 500 | Zn16Si8Cu20O2 | 29.412 | 8 | −192073.88391 |  | −1.346 | 2.8364 |
| Our DFT code | r2scan (spin) | 500 | Zn16Si8Cu20O2 | 29.412 | 8 | −192073.89218 |  | −1.358 | 3.5767 |
| Our DFT code | r2scan (spin) | 500 | Zn16Si8Cu20O2 | 29.412 | 8 | −192074.10738 |  | −1.362 | 5.6387 |
| Our DFT code | r2scan (spin) | 500 | Zn16Si8Cu20O2 | 29.412 | 8 | −192074.43935 |  | −1.106 | 8.2715 |
| Our DFT code | r2scan (spin) | 500 | Zn16Si8Cu20O2 | 29.412 | 8 | −192074.16648 |  | −0.814 | 9.5665 |
| Our DFT code | r2scan (spin) | 500 | Zn16Si8Cu20O2 | 29.412 | 8 | −192073.83759 |  | −0.889 | 11.0090 |
| Our DFT code | r2scan (spin) | 500 | Zn16Si8Cu20O2 | 29.412 | 8 | −192075.12261 |  | −1.465 | 0.5381 |
| Our DFT code | r2scan (spin) | 500 | Zn16Si8Cu20O2 | 29.412 | 8 | −192076.84048 |  | −1.422 | 4.0639 |
| Our DFT code | r2scan (spin) | 500 | Zn16Si8Cu20O2 | 29.412 | 8 | −192074.58385 |  | −1.145 | 5.5765 |
| Our DFT code | r2scan (spin) | 500 | Zn16Si8Cu20O2 | 29.412 | 8 | −192074.95012 |  | −1.326 | 1.8220 |
| Our DFT code | r2scan (spin) | 500 | Zn16Si8Cu20O2 | 29.412 | 8 | −192075.01071 |  | −1.479 | 1.0000 |
| Our DFT code | r2scan (spin) | 500 | Zn16Si8Cu20O2 | 29.412 | 8 | −192075.01804 |  | −1.396 | 0.5101 |
| Our DFT code | r2scan (spin) | 500 | Zn16Si8Cu20O2 | 29.412 | 8 | −192075.00885 |  | −1.417 | 0.5279 |
| Our DFT code | r2scan (spin) | 500 | Zn16Si8Cu20O2 | 29.412 | 8 | −192075.01848 |  | −1.429 | 0.5085 |
| Our DFT code | r2scan (spin) | 500 | Zn16Si8Cu20O2 | 29.412 | 8 | −192075.02746 |  | −1.363 | 0.4948 |
| Our DFT code | r2scan (spin) | 500 | Zn16Si8Cu20O2 | 29.412 | 8 | −192075.03666 |  | −1.347 | 0.4890 |
| Our DFT code | r2scan (spin) | 500 | Zn16Si8Cu20O2 | 29.412 | 8 | −192075.03557 |  | −1.397 | 0.5001 |
| Our DFT code | r2scan (spin) | 500 | Zn16Si8Cu20O2 | 29.412 | 8 | −192075.03812 |  | −1.418 | 0.4948 |
| Our DFT code | r2scan (spin) | 500 | Zn16Si8Cu20O2 | 29.412 | 8 | −192075.04039 |  | −1.397 | 0.4946 |
| Our DFT code | r2scan (spin) | 500 | Zn16Si8Cu20O2 | 29.412 | 8 | −192075.06975 |  | −1.392 | 0.4876 |
| Our DFT code | r2scan (spin) | 500 | Zn16Si8Cu20O2 | 29.412 | 8 | −192073.71756 |  | −1.547 | 0.2606 |
| Our DFT code | r2scan (spin) | 500 | Zn16Si8Cu20O2 | 29.412 | 8 | −192073.68068 |  | −1.704 | 0.9778 |
| Our DFT code | r2scan (spin) | 500 | Zn16Si8Cu20O2 | 29.412 | 8 | −192073.56806 |  | −1.795 | 0.6940 |
| Our DFT code | r2scan (spin) | 500 | Zn16Si8Cu20O2 | 29.412 | 8 | −192073.72935 |  | −2.016 | 0.6777 |
| Our DFT code | r2scan (spin) | 500 | Zn16Si8Cu20O2 | 29.412 | 8 | −192073.97124 |  | −1.992 | 0.6585 |
| Our DFT code | r2scan (spin) | 500 | Zn16Si8Cu20O2 | 29.412 | 8 | −192074.18802 |  | −1.780 | 0.7103 |
| Our DFT code | r2scan (spin) | 500 | Zn16Si8Cu20O2 | 29.412 | 8 | −192074.92572 |  | −1.970 | 1.4288 |
| Our DFT code | r2scan (spin) | 500 | Zn16Si8Cu20O2 | 29.412 | 8 | −192075.47859 |  | −1.904 | 0.8036 |
| Our DFT code | r2scan (spin) | 500 | Zn16Si8Cu20O2 | 29.412 | 8 | −192075.62682 |  | −1.811 | 0.4386 |
| Our DFT code | r2scan (spin) | 500 | Zn16Si8Cu20O2 | 29.412 | 8 | −192075.80917 |  | −1.657 | 0.4695 |
| Our DFT code | r2scan (spin) | 500 | Zn16Si8Cu20O2 | 29.412 | 8 | −192076.09985 |  | −1.491 | 2.9248 |
| Our DFT code | r2scan (spin) | 500 | Zn16Si8Cu20O2 | 29.412 | 8 | −192075.79086 |  | −1.465 | 0.4151 |
| Our DFT code | r2scan (spin) | 500 | Zn16Si8Cu20O2 | 29.412 | 8 | −192075.87276 |  | −1.503 | 0.3460 |
| Our DFT code | r2scan (spin) | 500 | Zn16Si8Cu20O2 | 29.412 | 8 | −192075.88427 |  | −1.552 | 0.2997 |
| Our DFT code | r2scan (spin) | 500 | Zn16Si8Cu20O2 | 29.412 | 8 | −192073.62833 |  | −1.767 | 1.4730 |
| Our DFT code | r2scan (spin) | 500 | Zn16Si8Cu20O2 | 29.412 | 8 | −192073.66496 |  | −1.628 | 0.2239 |
| Our DFT code | r2scan (spin) | 500 | Zn16Si8Cu20O2 | 29.412 | 8 | −192073.67843 |  | −1.534 | 0.0949 |
| Our DFT code | r2scan (spin) | 500 | Zn16Si8Cu20O2 | 29.412 | 8 | −192073.67926 |  | −1.515 | 0.1049 |
| Our DFT code | r2scan (spin) | 500 | Zn16Si8Cu20O2 | 29.412 | 8 | −192073.67997 |  | −1.515 | 0.1043 |
| Our DFT code | r2scan (spin) | 500 | Zn16Si8Cu20O2 | 29.412 | 8 | −192073.68083 |  | −1.513 | 0.0930 |
| Our DFT code | r2scan (spin) | 500 | Zn16Si8Cu20O2 | 29.412 | 8 | −192073.68195 |  | −1.524 | 0.0935 |
| Our DFT code | r2scan (spin) | 500 | Zn16Si8Cu20O2 | 29.412 | 8 | −192073.68282 |  | −1.539 | 0.2048 |
| Our DFT code | r2scan (spin) | 500 | Zn16Si8Cu20O2 | 29.412 | 8 | −192073.68386 |  | −1.528 | 0.0922 |
| Our DFT code | r2scan (spin) | 500 | Zn16Si8Cu20O2 | 29.412 | 8 | −192073.68487 |  | −1.524 | 0.0927 |
| Our DFT code | r2scan (spin) | 500 | Zn16Si8Cu20O2 | 29.412 | 8 | −192073.68597 |  | −1.521 | 0.0932 |
| Our DFT code | r2scan (spin) | 500 | Zn16Si8Cu20O2 | 29.412 | 8 | −192073.69362 |  | −1.595 | 0.2117 |
| Our DFT code | r2scan (spin) | 500 | Zn16Si8Cu20O2 | 29.412 | 8 | −192075.87770 |  | −1.517 | 0.3448 |
| Our DFT code | r2scan (spin) | 500 | Zn16Si8Cu20O2 | 29.412 | 8 | −192075.72599 |  | −1.350 | 0.3723 |
| Our DFT code | r2scan (spin) | 500 | Zn16Si8Cu20O2 | 29.412 | 8 | −192075.73532 |  | −1.454 | 0.3595 |
| Our DFT code | r2scan (spin) | 500 | Zn16Si8Cu20O2 | 29.412 | 8 | −192075.06776 |  | −1.058 | 0.3064 |
| Our DFT code | r2scan (spin) | 500 | Zn16Si8Cu20O2 | 29.412 | 8 | −192075.91647 |  | −1.541 | 0.3292 |
| Our DFT code | r2scan (spin) | 500 | Zn16Si8Cu20O2 | 29.412 | 8 | −192075.91640 |  | −1.542 | 0.3374 |
| Our DFT code | r2scan (spin) | 500 | Zn16Si8Cu20O2 | 29.412 | 6 | −192079.75368 |  | −1.170 | 0.3003 |
| Our DFT code | r2scan (spin) | 500 | Zn16Si8Cu20O2 | 29.412 | 18 | −192075.75606 |  | −1.523 | 0.2689 |
| Our DFT code | r2scan | 500 | Zn16Si8Cu20 | 30.749 | 15 | −190941.74526 |  | −1.561 | 0.0374 |
| Our DFT code | r2scan | 500 | Zn16Si8Cu20 | 30.749 | 8 | −190941.73812 |  | −1.564 | 0.0747 |
| Our DFT code | r2scan (spin) | 500 | Zn16Si8Cu20O2 | 29.412 | 18 | −192075.01077 |  | −1.408 | 0.5187 |
| Our DFT code | r2scan | 500 | Zn16Si8Cu20 | 30.749 | 8 | −190941.73764 |  | −1.562 | 0.0778 |
| Our DFT code | r2scan (spin) | 500 | Zn16Si8Cu20O2 | 29.412 | 18 | −192075.88482 |  | −1.545 | 0.3299 |
| Our DFT code | r2scan (spin) | 500 | Zn16Si8Cu20O2 | 29.412 | 15 | −192079.75475 |  | −1.163 | 0.3081 |

Further known sources of error: the slab's atoms that were held still.
